# Carrier masses: Na5Zn3CuSi3Se3Cl18, polymorph S5

The nominal charges in Na5Zn3CuSi3Se3Cl18 are Na +1, Zn +2, Cu +1, Si +4, Se -2 and Cl -1.

Band edges (VASP, r²SCAN without spin–orbit coupling; interpolated by BoltzTraP2)
| State | Share that it stands for at 300 K | k-points | Valence top (eV) | Conduction bottom (eV) | Gap (eV) | Fit's miss at held-out points (meV) |
| --- | --- | --- | --- | --- | --- | --- |
| S5 | 1.00 | 96 | 1.460 | 4.567 | 3.106 | 0.5 |

Effective masses at 300 K and a net doping of 10¹⁷ per cm³, in mₑ (BoltzTraP2; the conductivity mass is the harmonic mean of three perpendicular axes; k and [u v w], a lattice direction within 8°, refer to the cell that was run, which may be oblique and unlike the conventional one, and directions in round brackets are Cartesian in its frame; ± is the largest change with a tenth of the k-points left out)
| State | Carriers | Edge's character in the run that relaxed the cell | Edge at k | Valleys there, with spin | Band's width (eV) | Conductivity mass | Lightest | Heaviest | Density-of-states mass |
| --- | --- | --- | --- | --- | --- | --- | --- | --- | --- |
| S5 | holes | Cu d 85% | (0, 0, 0) | 2 | 0.03 | over 30 | over 30 along [1 0 0] | over 30 along (0.00, 1.00, −0.08) | flat |
| S5 | electrons | Cl s 24%, Si s 17%, Zn s 15%, Cl p 12%, Se s 11% | (0, 0, 0) | 2 | 0.50 | 0.517 ± 0.002 | 0.48 along (0.70, 0.30, 0.65) | 0.59 along [1 1 −1] | 0.50 |

The undoped crystal, with the gap for atoms at rest widened by 3.05 eV, as the dielectric-dependent hybrid of r²SCAN widens it
| State | T (K) | Gap (eV) | N_c (per cm³) | N_v (per cm³) | Carriers of each kind (per cm³) |
| --- | --- | --- | --- | --- | --- |
| S5 | 300 | 6.16 | 8.9×10¹⁸ | 1.4×10²¹ | 2.0×10⁻³² |
| S5 | 600 | 6.16 | 2.8×10¹⁹ | 1.8×10²¹ | 3.0×10⁻⁶ |
| S5 | 900 | 6.16 | 6.3×10¹⁹ | 2.2×10²¹ | 2100 |

The doped crystal at 300 K with one time between collisions (none for a conductivity mass over 3, and no Hall factor across an axis with such a mass)
| State | Carriers | Hall factor at 10¹⁷, for a field along the lightest, middle and heaviest axes |
| --- | --- | --- |
| S5 | electrons | 1.00, 1.00, 1.00 |

No mobility from the Boltzmann equation
For holes: The holes' conductivity mass is over 3 electron masses, so they would go only about an atomic spacing between collisions, and band transport doesn't describe them.
For electrons: It would need the static permittivity and the elastic constants of this cell from DFT.

Wall time and hardware
VASP, r²SCAN, the density and the bands at 96 k-points, with their fit; 33 atoms; 3741 s on 16 CPUs (Intel Xeon)
BoltzTraP2, four fits of the bands with their transport sums; 33 atoms; 12 s on 4 CPUs (AMD EPYC)
BoltzTraP2, one fit with the sums for the Hall factor; 33 atoms; 4 s on 16 CPUs (AMD EPYC)
